# Thermal expansion and heat capacity: PtPb3Cl10, polymorph S7

The nominal charges in PtPb3Cl10 are Pt +4, Pb +2 and Cl -1.

Thermal expansion and heat capacity of polymorph S7, from harmonic phonons in the learned potential
| At 300 K | Value | Error bar | The bar covers |
| --- | --- | --- | --- |
| Volume expansion, first order (10⁻⁶/K) | 38.2 | ±57.1 | the two theories; the potential against DFT |
| Volume expansion, quasi-harmonic over volume (10⁻⁶/K) | 95.4 | ±57.2 | the two theories; the potential against DFT |
| Grüneisen parameter, αBV/Cv | 0.33 | ±0.49 | the two theories; the potential against DFT |
| Cp (J/(K mol of atoms)) | 24.26 | ±0.68 | the expansion's bar |
| Vibrational entropy (J/(K mol of atoms)) | 39.78 | ±0.12 | the potential against DFT |
| Static bulk modulus (GPa) | 13.5 | ±0.1 | the potential against DFT |
| Bulk modulus, quasi-harmonic over volume (GPa) | 13.7 | ±0.1 | the potential against DFT |
| Cp (J/(g K)) | 0.290 | ±0.008 | the expansion's bar |
| Debye temperature of the hot limit, from the mean square frequency (K) | 338 | not calculated | nothing |

Linear expansion of S7 at 300 K, to first order (10⁻⁶/K)
| Run | Along a | Along b | Along c | Least principal value | Middle | Greatest |
| --- | --- | --- | --- | --- | --- | --- |
| Main | 35.5 | 24.9 | −23.8 | −47.7 | 8.5 | 77.4 |

Against temperature
| T (K) | Volume expansion, first order (10⁻⁶/K) | Volume expansion, quasi-harmonic over volume (10⁻⁶/K) | Cp, first order (J/(g K)) | Bulk modulus, quasi-harmonic over volume (GPa) |
| --- | --- | --- | --- | --- |
| 100 | 27.5 | 76.7 | 0.204 | 15.9 |
| 200 | 35.9 | 90.8 | 0.268 | 14.7 |
| 300 | 38.2 | 95.4 | 0.290 | 13.7 |
| 400 | 39.1 | 96.3 | 0.301 | 12.8 |

Sources of the error bar on the first-order volume expansion of S7, added in quadrature
| Source | Arithmetic | Change (10⁻⁶/K) |
| --- | --- | --- |
| the two theories | 95.36 − 38.23 | 57.13 |
| the potential against DFT | 38.23 × (1.01²/1.00 − 1) | 0.77 |

Limits and warnings
No bar covers anharmonicity beyond the quasi-harmonic level or the functional's error. The test against DFT enters only as overall ratios of the forces in a fixed cell, and strains nothing, so the potential's error can be far over these bars, most of all in the bulk modulus.
A repeat of S7 in a supercell of 112 atoms had 0.51% of its interpolated modes imaginary beyond 0.3i THz, so it gives no value, and the results are sensitive to those settings.
Even at 100 K the two routes give 27.5 and 76.7 × 10⁻⁶/K for S7, so their difference may be partly numerical.
With the force constants interpolated between the supercell's own wave vectors, S7 has imaginary modes down to 0.34i THz, which are left out of any sum that meets them. At q = (−1/12, −1/6, −1/6) in the conventional cell's reciprocal axes, interpolation gives 0.34i THz, and a supercell that holds that wave vector gives 0.38 THz. So that mode is an artefact of the interpolation. False softness tends to overstate the atoms' thermal motion, and makes other values that hang on the lowest modes less sure.
In S7 56% of the rms force at 600 K isn't harmonic, so its values at that temperature and above are rough.
For Pb in S7 60% of the rms force isn't harmonic at 300 K, so that element's motion is rough from there.
No separate long-range electric term is added to the phonons, so the splitting of longitudinal from transverse optical modes is missing at Γ and rough near it.
Values above room temperature assume that the phase survives.

Wall time and hardware
The relaxation and the phonons at rest, under strain and at each volume, with their tests, in the learned potential, for S7 (28 atoms in the cell): 20 s on one H100 and 20 CPU cores, both shared with up to five other calculations.


The route over volume fits a parabola to the phonons' free energy and entropy. On the same volumes, other polynomials give:
| T (K) | Fit | Volume expansion (10⁻⁶/K) | Bulk modulus (GPa) |
| --- | --- | --- | --- |
| 300 | Parabola, as above | 95.4 | 13.7 |
| 300 | Cubic | 80.5 | 17.0 |
| 300 | Quartic | 82.3 | 18.3 |
| 400 | Parabola, as above | 96.3 | 12.8 |
| 400 | Cubic | 54.9 | 22.3 |
| 400 | Quartic | 34.6 | 37.1 |
So these quasi-harmonic values hang on the fit's order, which no bar covers. The higher orders also follow the noise more, so they
  don't replace the parabola's.